# A search for the easiest sulfiding for F1-1: Rb3Li2Tl2Ag2Sb9O27

Its self-consistent runs, the preliminary ones and those for corrections included. Energies and band edges depend on the cutoff and k-points, and different programs and functionals share no zero
| Program | Functional | Cutoff (eV) | Cell | Å³/atom | k-points | Energy (eV) | Pressure (GPa) | Largest force (eV/Å) |
| --- | --- | --- | --- | --- | --- | --- | --- | --- |
| VASP | r2scan+rvv10 (spin) | 500 | Li4Sb4O12 | 10.848 | 10 | −224.69783 |  | 0.0241 |
| VASP | r2scan+rvv10 | 600 | Li4Sb4O12 | 10.734 | 8 | −224.71576 | 0.009 | 0.0071 |
| VASP | r2scan+rvv10 | 600 | Li4Sb4O12 | 10.734 | 24 | −224.71937 | 0.138 | 0.0096 |
| VASP | r2scan+rvv10 (spin) | 500 | Rb2Sb2O6 | 16.749 | 8 | −134.83339 |  | 0.0420 |
| VASP | r2scan+rvv10 | 600 | Rb2Sb2O6 | 16.376 | 5 | −134.85540 | 0.080 | 0.0120 |
| VASP | r2scan+rvv10 | 600 | Rb2Sb2O6 | 16.376 | 35 | −134.85615 | 0.088 | 0.0104 |
| VASP | r2scan+rvv10 (spin) | 500 | Rb4Sb8O22 | 15.872 | 6 | −451.38309 |  | 0.0727 |
| VASP | r2scan+rvv10 | 600 | Rb4Sb8O22 | 15.664 | 4 | −451.41830 | 0.104 | 0.0286 |
| VASP | r2scan+rvv10 | 600 | Rb4Sb8O22 | 15.664 | 17 | −451.42134 | 0.107 | 0.0163 |
| VASP | r2scan+rvv10 (spin) | 500 | Tl4Sb4O16 | 12.644 | 8 | −435.24542 |  | 0.0970 |
| VASP | r2scan+rvv10 | 600 | Tl4Sb4O16 | 12.521 | 8 | −435.26666 | 0.024 | 0.0085 |
| VASP | r2scan+rvv10 | 600 | Tl4Sb4O16 | 12.521 | 25 | −435.28038 | 0.013 | 0.0082 |
| VASP | r2scan+rvv10 (spin) | 500 | Tl2Sb2O6 | 18.069 | 8 | −204.62091 |  | 0.0564 |
| VASP | r2scan+rvv10 | 600 | Tl2Sb2O6 | 17.316 | 5 | −204.64824 | 0.068 | 0.0053 |
| VASP | r2scan+rvv10 | 600 | Tl2Sb2O6 | 17.316 | 35 | −204.64903 | 0.048 | 0.0064 |
| VASP | r2scan+rvv10 | 600 | S1H2 | 650.000 | 1 | −14.82476 | −0.001 | 0.0002 |
| VASP | r2scan+rvv10 | 600 | O1H2 | 650.000 | 1 | −15.06425 | −0.002 | 0.0013 |
| VASP | r2scan+rvv10 | 600 | O1H2 | 650.000 | 1 | −15.06426 | −0.002 | 0.0012 |
| VASP | r2scan+rvv10 (spin) | 500 | Sb8O12 | 16.799 | 8 | −300.57748 |  | 0.0782 |
| VASP | r2scan+rvv10 | 600 | Sb8O12 | 16.336 | 6 | −300.61835 | 0.065 | 0.0153 |
| VASP | r2scan+rvv10 | 600 | Sb8O12 | 16.336 | 18 | −300.62715 | 0.050 | 0.0170 |
| VASP | r2scan+rvv10 (spin) | 500 | Tl18S9 | 30.634 | 3 | −1028.45544 |  | 0.2699 |
| VASP | r2scan+rvv10 | 600 | Tl18S9 | 28.167 | 2 | −1029.30564 | −0.011 | 0.0154 |
| VASP | r2scan+rvv10 | 600 | Tl18S9 | 28.167 | 8 | −1028.68444 | 0.491 | 0.1295 |
| VASP | r2scan+rvv10 (spin) | 500 | Rb4Li4S4O16 | 14.976 | 6 | −261.54698 |  | 0.1172 |
| VASP | r2scan+rvv10 | 600 | Rb4Li4S4O16 | 14.668 | 6 | −261.65919 | 0.011 | 0.0225 |
| VASP | r2scan+rvv10 | 600 | Rb4Li4S4O16 | 14.668 | 20 | −261.65967 | −0.037 | 0.0225 |
